# Excerpts of the magnetic runs: In2Ni3Si3 (part 3 of 5)

These runs are our DFT code's, and start from VASP's structure. Unless another functional is named they are based on r²SCAN, with a Hubbard U where the polymorph has one.

The nominal charges in In2Ni3Si3 are In +3, Ni +2 and Si -4.

The same in HSE06+D4, polymorph S33
state      E (eV)        gap (eV)  moments (μB)
filling 1  -61260.82324  0.0       Ni +0.10,+0.09,+0.01,+0.06,+0.11,+0.12
filling 2  -61262.81808  0.0       Ni +0.00,+0.00,+0.00,+0.00,+0.00,+0.00

The primitive cell to which the supercells and wavevectors below refer, and its spins, polymorph S33
a =  -3.8949   0.0011   0.0009  (Å; length 3.895)
b =   0.0011   0.2393  -4.7527  (Å; length 4.759)
c =   0.0042 -14.3887   0.7088  (Å; length 14.406)
element  fractional position   moment (μB)
Ni       0.9978 0.9520 0.4960  +0.93
Ni       0.9978 0.4547 0.5025  +0.93
Ni       0.5010 0.5049 0.7412  +0.98
Ni       0.4980 0.8667 0.2598  +0.97


The order that is called the lowest from here on, polymorph S33
ududdudu in 101/010/002
By total energy a primitive cell, a run in another supercell lies below it, because the two supercells' parallel starts differ by more than its lead over that run. That can come from their k-meshes, or from a parallel start trapped in a higher state, which would flatter its supercell's orders, so this order may not be the lowest.

Orders of polymorph S33 that are left out of that ranking and of the fit
supercell    spins         above parallel (meV a primitive cell)  why
100/010/001  udud          65.640                                 A shell's filling changed, in it or in its cell's parallel start.
100/010/001  uddu          77.577                                 A shell's filling changed, in it or in its cell's parallel start.
100/010/001  uduu          67.383                                 A shell's filling changed, in it or in its cell's parallel start.
100/010/001  uddd          76.240                                 A shell's filling changed, in it or in its cell's parallel start.
101/010/002  uuuudddd      55.357                                 A shell's filling changed, in it or in its cell's parallel start.
101/010/002  uududdud      54.553                                 A shell's filling changed, in it or in its cell's parallel start.
100/012/003  uuduudddduud  70.782                                 A shell's filling changed, in it or in its cell's parallel start.
100/012/003  uuududdududd  78.765                                 A shell's filling changed, in it or in its cell's parallel start.
300/010/001  uuuddduddudu  56.058                                 A shell's filling changed, in it or in its cell's parallel start.
110/030/001  uududuududud  66.327                                 A shell's filling changed, in it or in its cell's parallel start.
110/030/001  uuuudduuuddd  64.511                                 A shell's filling changed, in it or in its cell's parallel start.
300/010/001  uuuudduududd  58.709                                 A shell's filling changed, in it or in its cell's parallel start.
300/010/001  uuududduddud  59.428                                 A shell's filling changed, in it or in its cell's parallel start.
101/010/002  uuuddddu      54.032                                 A shell's filling changed, in it or in its cell's parallel start.
300/010/001  uuuuuddddduu  58.596                                 A shell's filling changed, in it or in its cell's parallel start.
110/030/001  uuudduduuddu  64.753                                 A shell's filling changed, in it or in its cell's parallel start.
100/010/002  ududdudu      75.927                                 A shell's filling changed, in it or in its cell's parallel start.
100/010/002  udduduud      81.437                                 A shell's filling changed, in it or in its cell's parallel start.
100/010/002  udddduuu      78.302                                 A shell's filling changed, in it or in its cell's parallel start.
100/010/002  uduududd      79.311                                 A shell's filling changed, in it or in its cell's parallel start.





No Monte Carlo for polymorph S33, as the fit doesn't determine the couplings: the nearest pair's is undetermined, or its error is over half of the largest
range of the orders' energies, a spin, over k_B (K): 311

The lowest order after its own relaxation in r²SCAN+U+D4, polymorph S33. A supercell has its own k-mesh, so this energy doesn't compare with the primitive cell's
state         atoms  volume (Å³ an atom)  space group  E (eV)         gap (eV)  moments (μB)
lowest order  32     16.667               P1           -122673.95783  0.0       Ni |m| 0.05 to 0.98


Our DFT code, the lowest of the runs with spin–orbit coupling, polymorph S33. Fully relativistic potentials give this energy a zero of its own.
  R²SCAN+U gives a shell that isn't half full too little orbital moment, in an f shell by several times, so its orbital and total
  moments here are unreliable
Magnetization: |M| = 0.0000 μB,  M = (-0.0000, +0.0000, -0.0000) μB
E sigma→0 (E₀):  -122563.424445 eV
--- Hubbard shell moments (per corrected site; Tr N in electrons; μ in μ_B) ---
  shell 0 (Ni): Tr N=9.1842  μ_S=(+0.0000, +0.0000, -0.0000)  μ_L=(-0.0000, +0.0000, +0.0000)  μ=(+0.0000, +0.0000, -0.0000)
  shell 1 (Ni): Tr N=9.1771  μ_S=(+0.0000, +0.0000, -0.0000)  μ_L=(+0.0000, +0.0000, +0.0000)  μ=(+0.0000, +0.0000, +0.0000)
  shell 2 (Ni): Tr N=9.1879  μ_S=(-0.0000, -0.0000, +0.0000)  μ_L=(-0.0000, -0.0000, +0.0000)  μ=(-0.0000, -0.0000, +0.0000)
  shell 3 (Ni): Tr N=9.1982  μ_S=(-0.0000, -0.0000, -0.0000)  μ_L=(-0.0000, -0.0000, -0.0000)  μ=(-0.0000, -0.0000, -0.0000)
  shell 4 (Ni): Tr N=9.2484  μ_S=(-0.0000, -0.0000, -0.0000)  μ_L=(-0.0000, -0.0000, +0.0000)  μ=(-0.0000, -0.0000, +0.0000)
  (the other shells' lines are left out)

On the structure relaxed in HSE06+D4, polymorph S33 (32 atoms, P1, 14.845 Å³ an atom). The gaps are between the points of a coarse k-mesh, and so are upper limits
method and order        E (eV)         gap (eV)  net moment (μB)  moments (μB)
HSE06+D4, lowest order  -122524.85898  0.0       0.0              Ni |m| 0.00 to 0.00
runs in which some moments turned over or changed size, to under a third, and which so ended in another state than they started in: that relaxation

Our DFT code, HSE06+D4, polymorph S33: the lowest order once more, with slower mixing, since none of the final hybrid runs ended in it. It is on the structure that r²SCAN+U+D4 relaxed, at 500 eV and on a 3×2×1 k-mesh
Crystal: 32 atoms, lattice volume = 533.353 Å³
Magnetization: 0.0000 μB (184.0000 up, 184.0000 down)
Absolute magnetization: 0.0016 μB (∫|ρ↑−ρ↓|, with the PAW one-centre terms)
E sigma→0 (E₀):  -122520.634854 eV
gap on that mesh (eV): 0.000
element  moment in r²SCAN+U (μB)  in HSE06 (μB)
Ni       +0.94                    +0.00
Ni       -0.95                    -0.00
Ni       +0.97                    +0.00
Ni       -0.98                    +0.00
Ni       -0.94                    -0.00
Ni       +0.95                    +0.00
Ni       -0.97                    -0.00
Ni       +0.98                    +0.00
runs in which some moments turned over or changed size, to under a third, and which so ended in another state than they started in: this one

Starting structure, polymorph S4, from a relaxation in r²SCAN+rVV10 that didn't meet its tolerances
atoms  volume (Å³ an atom)
64     15.242

Our DFT code, linear response in r²SCAN+U, polymorph S4, in a first state, with U in = Ni 4.0 eV, cell repeated 1×1×1
Crystal: 64 atoms, lattice volume = 975.511 Å³
Ni (atom 24 and its equivalents): n₀ = 9.0139, χ₀ = -0.3157 eV⁻¹, χ = -0.0728 eV⁻¹, U = 10.574 eV
Ni (atom 25 and its equivalents): n₀ = 9.0141, χ₀ = -0.3155 eV⁻¹, χ = -0.0728 eV⁻¹, U = 10.568 eV
Ni (atom 26 and its equivalents): n₀ = 9.0133, χ₀ = -0.2960 eV⁻¹, χ = -0.0725 eV⁻¹, U = 10.413 eV
Ni (atom 27 and its equivalents): n₀ = 9.0139, χ₀ = -0.3288 eV⁻¹, χ = -0.0750 eV⁻¹, U = 10.296 eV
Ni (atom 28 and its equivalents): n₀ = 9.0545, χ₀ = -0.3018 eV⁻¹, χ = -0.0725 eV⁻¹, U = 10.475 eV
Ni (atom 29 and its equivalents): n₀ = 9.0545, χ₀ = -0.3017 eV⁻¹, χ = -0.0725 eV⁻¹, U = 10.477 eV
Ni (atom 30 and its equivalents): n₀ = 9.0131, χ₀ = -0.3217 eV⁻¹, χ = -0.0725 eV⁻¹, U = 10.693 eV
Ni (atom 31 and its equivalents): n₀ = 9.0132, χ₀ = -0.3219 eV⁻¹, χ = -0.0724 eV⁻¹, U = 10.695 eV
(the other sites' lines are left out, though they count in each element's mean)

Our DFT code, linear response in r²SCAN+U, polymorph S4, in the lowest state of the search below, with U in = Ni 10.48 eV, cell repeated 1×1×1
Crystal: 64 atoms, lattice volume = 975.511 Å³
Ni (atom 24 and its equivalents): n₀ = 8.7917, χ₀ = -0.1070 eV⁻¹, χ = -0.0532 eV⁻¹, U = 9.464 eV
Ni (atom 25 and its equivalents): n₀ = 8.7927, χ₀ = -0.1066 eV⁻¹, χ = -0.0530 eV⁻¹, U = 9.499 eV
Ni (atom 26 and its equivalents): n₀ = 9.1812, χ₀ = -0.1940 eV⁻¹, χ = -0.0587 eV⁻¹, U = 11.894 eV
Ni (atom 27 and its equivalents): n₀ = 8.7611, χ₀ = -0.0898 eV⁻¹, χ = -0.0461 eV⁻¹, U = 10.550 eV
Ni (atom 28 and its equivalents): n₀ = 8.7521, χ₀ = -0.0821 eV⁻¹, χ = -0.0430 eV⁻¹, U = 11.070 eV
Ni (atom 29 and its equivalents): n₀ = 8.7416, χ₀ = -0.0807 eV⁻¹, χ = -0.0423 eV⁻¹, U = 11.272 eV
Ni (atom 30 and its equivalents): n₀ = 8.7947, χ₀ = -0.1088 eV⁻¹, χ = -0.0543 eV⁻¹, U = 9.228 eV
Ni (atom 31 and its equivalents): n₀ = 8.7941, χ₀ = -0.1083 eV⁻¹, χ = -0.0542 eV⁻¹, U = 9.237 eV
(the other sites' lines are left out, though they count in each element's mean)



Occupation-matrix control in r²SCAN+U, polymorph S4, Ni with 9 electrons: 5 of 5 starts converged (the shell has 5 high-spin fillings), and the lowest 5 are listed
start                                  above lowest (eV an ion)  gap (eV)  moments (μB)
↑ z2 xz yz x2-y2 xy, ↓ z2 xz yz xy     0.0000                    0.00      Ni |m| 0.05 to 0.93
↑ z2 xz yz x2-y2 xy, ↓ z2 yz x2-y2 xy  0.0137                    0.00      Si |m| 0.03 to 0.18 Ni |m| 0.75 to 0.93
↑ z2 xz yz x2-y2 xy, ↓ xz yz x2-y2 xy  0.0151                    0.00      Si |m| 0.00 to 0.16 Ni |m| 0.78 to 0.93
↑ z2 xz yz x2-y2 xy, ↓ z2 xz x2-y2 xy  0.0155                    0.00      Si |m| 0.02 to 0.16 Ni |m| 0.76 to 0.94
↑ z2 xz yz x2-y2 xy, ↓ z2 xz yz x2-y2  0.0193                    0.00      Si |m| 0.02 to 0.12 Ni |m| 0.78 to 0.94

Our DFT code, U-ramping in r²SCAN+U, polymorph S4 (some columns)
ramp step   1: up U = 0.0000 eV  F+E_penalty+E_count = -245431.64987544 eV  (n_scf = 32, accepted)
ramp step   2: up U = 0.2500 eV  F+E_penalty+E_count = -245428.78443570 eV  (n_scf = 19, accepted)
ramp step   3: up U = 0.5000 eV  F+E_penalty+E_count = -245425.93632296 eV  (n_scf = 19, accepted)
ramp step   4: up U = 1.0000 eV  F+E_penalty+E_count = -245420.29195075 eV  (n_scf = 20, accepted)
ramp step   5: up U = 1.5000 eV  F+E_penalty+E_count = -245414.71648365 eV  (n_scf = 19, accepted)
ramp step   6: up U = 2.2500 eV  F+E_penalty+E_count = -245406.48180710 eV  (n_scf = 20, accepted)
ramp step   7: up U = 3.0000 eV  F+E_penalty+E_count = -245398.40034848 eV  (n_scf = 19, accepted)
ramp step   8: up U = 3.7500 eV  F+E_penalty+E_count = -245390.47089191 eV  (n_scf = 19, accepted)
ramp step   9: up U = 4.5000 eV  F+E_penalty+E_count = -245382.69216612 eV  (n_scf = 18, accepted)
ramp step  10: up U = 5.2500 eV  F+E_penalty+E_count = -245375.06286344 eV  (n_scf = 18, accepted)
ramp step  11: up U = 6.0000 eV  F+E_penalty+E_count = -245367.58164458 eV  (n_scf = 18, accepted)
ramp step  12: up U = 6.7500 eV  F+E_penalty+E_count = -245360.24713565 eV  (n_scf = 17, accepted)
ramp step  13: up U = 7.5000 eV  F+E_penalty+E_count = -245353.05792310 eV  (n_scf = 18, accepted)
ramp step  14: up U = 8.2500 eV  F+E_penalty+E_count = -245346.01254958 eV  (n_scf = 18, accepted)
(the later steps, up to the full U, are left out; the next table has where the ramp ended)

The routes to the ground state at that U, polymorph S4. Each is named for its start, which the run is free to leave. The fillings tried have the nominal charge's count of electrons, or one within an electron of it. Where none of them beat the state that the search began with, an element's lowest filling is that state's
route                          E (eV)         gap (eV)  moments (μB)
lowest of all                  -245327.39103  0.0       Ni |m| 0.05 to 0.93
each element's lowest filling  -245327.39103  0.0       Ni |m| 0.05 to 0.93
Our code's search              -245325.88886  0.0       Ni |m| 0.00 to 0.00
U-ramping                      -245325.88886  0.0       Ni |m| 0.00 to 0.00

Unlike fillings after relaxation of the cell and atoms in r²SCAN+U+D4, polymorph S4. The spin orders are calculated on filling 1
state                      atoms  volume (Å³ an atom)  space group  E (eV)         gap (eV)  moments (μB)
filling 1                  64     17.592               P1           -245350.83278  0.0       Ni |m| 0.00 to 0.99
filling 2 (stopped short)  64     17.878               P1           -245350.10238  0.0       Si |m| 0.00 to 0.10 Ni |m| 0.94 to 0.98

The primitive cell to which the supercells and wavevectors below refer, and its spins, polymorph S4
a =   4.7643  -0.0007   0.0903  (Å; length 4.765)
b =  -0.0137   7.8927  -0.6327  (Å; length 7.918)
c =   0.3509  -3.4108  30.2207  (Å; length 30.415)
element  fractional position   moment (μB)
Ni       0.9009 0.1968 0.4111  +0.97
Ni       0.1649 0.2136 0.5785  +0.99
Ni       0.9461 0.3061 0.3288  +0.98
Ni       0.3224 0.4756 0.5370  +0.96
Ni       0.6668 0.8916 0.4030  +0.98
Ni       0.7833 0.2227 0.7546  +0.97
Ni       0.1618 0.2726 0.2382  +0.97
Ni       0.9976 0.1798 0.6713  +0.97
Ni       0.4051 0.9994 0.1940  +0.97
Ni       0.5399 0.5016 0.7992  +0.98
Ni       0.8498 0.5850 0.4007  +0.97
Ni       0.1211 0.7598 0.5813  +0.99
Ni       0.9454 0.8205 0.3240  +0.98
Ni       0.7651 0.0038 0.6005  +0.97
Ni       0.6591 0.4400 0.4684  +0.97
Ni       0.7835 0.7119 0.7544  +0.97
Ni       0.1519 0.7971 0.2386  +0.98
Ni       0.9987 0.6708 0.6749  +0.98
Ni       0.3950 0.5159 0.1983  +0.98
Ni       0.5439 0.9896 0.7956  +0.97

Collinear spin orders in r²SCAN+U, polymorph S4: the lowest 14 of 34, each against parallel spins in its own supercell (rows of the matrix on the primitive cell)
supercell    spins                 above parallel (meV a primitive cell)  gap (eV)
100/010/001  dddddddddduddddddddd  -6.855                                 0.00
100/010/001  udududdduuddududdddd  4.569                                  0.00
100/010/001  dddddddddddddudddddd  5.732                                  0.00
100/010/001  uuuuduuuuuduuudduduu  8.355                                  0.00
100/010/001  uuddddududuuuddduuud  8.735                                  0.00
100/010/001  uuddudduddddududdudd  11.248                                 0.00
100/010/001  uuddduuududduudududu  13.101                                 0.00
100/010/001  ududduudududddduduuu  16.215                                 0.00
100/010/001  udduduuuduuddudddddd  18.149                                 0.00
100/010/001  udddudududduudduudud  18.573                                 0.00
100/010/001  uuuddduuduuudddduudu  20.484                                 0.00
100/010/001  dddduudduududuuuuuuu  21.422                                 0.00
100/010/001  uuuuddddduduudududdd  21.599                                 0.00
100/010/001  uddduuddduududdududu  21.675                                 0.00

The order that is called the lowest from here on, polymorph S4
dddddddddduddddddddd in 100/010/001

Heisenberg fit, E = −Σ J s·s′ over pairs of unit spins within 12.5 Å, polymorph S4: 34 orders, rms energy 23.470 meV, rms miss of an order that is left out 7.870 meV
pair   distance (Å)  pairs a cell  J (meV)         error (meV)
Ni–Ni  2.55–2.72     22            0.054           0.214
Ni–Ni  2.80–2.97     4             0.058           0.324
Ni–Ni  3.10–3.28     3             -0.603          0.381
Ni–Ni  3.46–3.62     4             0.133           0.362
Ni–Ni  3.77–3.92     8             0.600           0.351
Ni–Ni  3.97–4.15     7             not determined
Ni–Ni  4.23–4.42     17            0.513           0.203
Ni–Ni  4.44–4.63     14            0.257           0.183
Ni–Ni  4.66–4.86     37            0.041           0.144
Ni–Ni  4.90–5.03     13            not determined
Ni–Ni  5.11–5.27     11            not determined
Ni–Ni  5.35–5.54     11            not determined
Ni–Ni  5.56–5.76     13            not determined
Ni–Ni  5.78–5.98     18            not determined
Ni–Ni  6.00–6.20     40            not determined
Ni–Ni  6.21–6.37     39            not determined
Ni–Ni  6.41–6.61     25            not determined
Ni–Ni  6.63–6.82     21            not determined
Ni–Ni  6.83–7.02     21            not determined
Ni–Ni  7.04–7.22     22            not determined
Ni–Ni  7.24–7.43     25            not determined
Ni–Ni  7.46–7.66     21            not determined
Ni–Ni  7.67–7.87     25            not determined
Ni–Ni  7.87–8.07     55            not determined
Ni–Ni  8.07–8.26     34            not determined
Ni–Ni  8.27–8.46     33            not determined
Ni–Ni  8.47–8.67     36            not determined
Ni–Ni  8.68–8.88     29            not determined
Ni–Ni  8.88–9.07     33            not determined
Ni–Ni  9.08–9.28     64            not determined
Ni–Ni  9.30–9.50     25            not determined
Ni–Ni  9.51–9.70     55            not determined
Ni–Ni  9.71–9.91     51            not determined
Ni–Ni  9.91–10.11    59            not determined
Ni–Ni  10.11–10.31   55            not determined
Ni–Ni  10.32–10.51   85            not determined
Ni–Ni  10.52–10.72   59            not determined
Ni–Ni  10.72–10.92   55            not determined
Ni–Ni  10.93–11.09   36            not determined
Ni–Ni  11.13–11.33   35            not determined
Ni–Ni  11.33–11.53   54            not determined
Ni–Ni  11.54–11.74   67            not determined
Ni–Ni  11.74–11.94   56            not determined
Ni–Ni  11.94–12.14   56            not determined
Ni–Ni  12.15–12.35   65            not determined
Ni–Ni  12.36–12.50   83            not determined




Classical Monte Carlo on the fitted couplings, without anisotropy, polymorph S4. Those that aren't determined keep the damped fit's own values. The order parameter m is the root of the spins' share in their strongest wavevector, and the other columns are the largest cell's. χ is from the net moment's mean square with nothing subtracted, so in a cell with a net moment it grows with the cell
T (K)  m, 960 spins  m, 1920 spins  m, 3840 spins  C (k_B a spin)  χ (μB/T a spin)  net moment / saturation  wavevector
0.317  0.851         0.937          0.935          0.96            2.16e+03         0.915                    0 0 0
0.421  0.921         0.919          0.841          1.10            1.32e+03         0.823                    0 0 0
0.559  0.887         0.895          0.833          0.94            976              0.815                    0 0 0
0.741  0.898         0.696          0.872          1.12            804              0.853                    0 0 0
0.984  0.884         0.693          0.800          1.18            504              0.773                    0 0 0
1.31   0.786         0.725          0.872          1.09            455              0.852                    0 0 0
1.73   0.839         0.831          0.851          0.85            326              0.832                    0 0 0
2.14   0.763         0.772          0.683          0.99            120              0.553                    0 0 0.5
2.84   0.774         0.761          0.714          0.98            140              0.696                    0 0 0
3.77   0.761         0.717          0.704          1.14            102              0.685                    0 0 0
5      0.620         0.614          0.586          1.17            46.7             0.523                    0 0 0
6.19   0.543         0.510          0.504          1.67            17.5             0.334                    0 0 0.5
8.22   0.294         0.223          0.176          1.41            1.22             0.103                    0 0 0.5
10.2   0.238         0.176          0.131          0.34            0.143            0.039                    0 0.125 0
13.5   0.231         0.168          0.121          0.16            0.0531           0.028                    0.083 0 0.5

Peaks in that Monte Carlo, polymorph S4
spins  peak of m's variance (K)  maximum of smoothed C (K)  its height (k_B a spin)
960    0.91                      7.66                       1.82
1920   1.97                      7.66                       1.95
3840   0.98                      7.13                       1.79
peak of m's variance for 8 sets of couplings drawn from the fit's errors, each cooled through half as many temperatures, 960 spins (K): 1.16, 2.31, 2.95, 2.34, 1.59, 1.26, 3.82, 1.61
their standard deviation (K): 0.92
m at the lowest temperature (0.317 K), from the smallest cell to the largest: 0.851, 0.937, 0.935
the largest cell's strongest wavevector at the 16 temperatures below the peak: 0 0 0 at 14; 0 0 0.5 at 2
its highest m there: 0.935
m stays large well above the peak of its variance, so that peak may lie below the temperature at which the order is lost
changes of that wavevector where m > 0.7: 0.8–0.85 K, [0.0, 0.0, 0.0] to [0.0, 0.0, 0.5]

The lowest order after its own relaxation in r²SCAN+U+D4, polymorph S4
state         atoms  volume (Å³ an atom)  space group  E (eV)         gap (eV)  moments (μB)
lowest order  64     17.592               P1           -245350.84241  0.0       Ni |m| 0.00 to 0.99



Our DFT code, the lowest of the runs with spin–orbit coupling, polymorph S4. Fully relativistic potentials give this energy a zero of its own.
  R²SCAN+U gives a shell that isn't half full too little orbital moment, in an f shell by several times, so its orbital and total
  moments here are unreliable
Magnetization: |M| = 3.2717 μB,  M = (-3.2716, +0.0202, +0.0078) μB
E sigma→0 (E₀):  -245127.378625 eV
--- Hubbard shell moments (per corrected site; Tr N in electrons; μ in μ_B) ---
  shell 0 (Ni): Tr N=9.2625  μ_S=(-0.0172, +0.0010, +0.0005)  μ_L=(-0.0014, -0.0000, +0.0009)  μ=(-0.0186, +0.0010, +0.0014)
  shell 1 (Ni): Tr N=8.7850  μ_S=(-1.0134, -0.0003, +0.0004)  μ_L=(-0.0893, -0.0275, +0.0167)  μ=(-1.1027, -0.0279, +0.0171)
  shell 2 (Ni): Tr N=9.2203  μ_S=(-0.0048, -0.0001, -0.0002)  μ_L=(-0.0000, +0.0006, -0.0002)  μ=(-0.0048, +0.0005, -0.0004)
  shell 3 (Ni): Tr N=9.2569  μ_S=(-0.0035, -0.0001, +0.0001)  μ_L=(+0.0001, +0.0001, -0.0006)  μ=(-0.0034, -0.0000, -0.0005)
  shell 4 (Ni): Tr N=8.7880  μ_S=(-0.9992, -0.0003, +0.0005)  μ_L=(-0.1072, -0.0054, +0.0136)  μ=(-1.1064, -0.0057, +0.0141)
  (the other shells' lines are left out)

On the structure relaxed in HSE06+D4, polymorph S4 (64 atoms, P1, 14.893 Å³ an atom). The gaps are between the points of a coarse k-mesh, and so are upper limits
method and order        E (eV)         gap (eV)  net moment (μB)  moments (μB)
HSE06+D4, lowest order  -245049.31713  0.0       -0.0             Ni |m| 0.00 to 0.00
runs in which some moments turned over or changed size, to under a third, and which so ended in another state than they started in: that relaxation

Our DFT code, HSE06+D4, polymorph S4: the lowest order once more, with slower mixing, since none of the final hybrid runs ended in it. It is on the structure that r²SCAN+U+D4 relaxed, at 500 eV and on a 3×2×1 k-mesh
Crystal: 64 atoms, lattice volume = 1125.861 Å³
Magnetization: -13.3333 μB (361.3333 up, 374.6667 down)
Absolute magnetization: 18.9915 μB (∫|ρ↑−ρ↓|, with the PAW one-centre terms)
E sigma→0 (E₀):  -245028.621212 eV
gap on that mesh (eV): 0.000
element  moment in r²SCAN+U (μB)  in HSE06 (μB)
Ni       -0.97                    -0.81
Ni       -0.99                    -0.93
Ni       -0.98                    -0.95
Ni       -0.96                    -0.88
Ni       -0.98                    -0.93
Ni       -0.97                    -0.79
Ni       -0.97                    -0.90
Ni       -0.97                    -0.00
Ni       -0.97                    -0.94
Ni       -0.98                    -0.85
Ni       +0.98                    +0.94
Ni       -0.99                    -0.88
Ni       -0.98                    -0.82
Ni       -0.97                    -0.95
Ni       -0.97                    -0.80
Ni       -0.97                    -0.85
Ni       -0.98                    -0.35
Ni       -0.98                    -0.07
Ni       -0.98                    -0.91
Ni       -0.97                    -0.86
runs in which some moments turned over or changed size, to under a third, and which so ended in another state than they started in: this one

Starting structure, polymorph S5, from a relaxation in r²SCAN+rVV10 that didn't meet its tolerances
atoms  volume (Å³ an atom)
16     15.047

Our DFT code, linear response in r²SCAN+U, polymorph S5, in a first state, with U in = Ni 4.0 eV, cell repeated 2×2×1
Crystal: 64 atoms, lattice volume = 962.982 Å³
Ni (atom 6 and its equivalents): n₀ = 9.0147, χ₀ = -0.3202 eV⁻¹, χ = -0.0728 eV⁻¹, U = 10.608 eV
Ni (atom 8 and its equivalents): n₀ = 9.0077, χ₀ = -0.3512 eV⁻¹, χ = -0.0755 eV⁻¹, U = 10.372 eV
Ni (atom 9 and its equivalents): n₀ = 9.0081, χ₀ = -0.4006 eV⁻¹, χ = -0.0785 eV⁻¹, U = 10.231 eV
Ni (atom 10 and its equivalents): n₀ = 9.0555, χ₀ = -0.3264 eV⁻¹, χ = -0.0749 eV⁻¹, U = 10.274 eV

Our DFT code, linear response in r²SCAN+U, polymorph S5, in the lowest state of the search below, with U in = Ni 10.39 eV, cell repeated 2×2×1
Crystal: 64 atoms, lattice volume = 962.982 Å³
Ni (atom 6 and its equivalents): n₀ = 8.7798, χ₀ = -0.1059 eV⁻¹, χ = -0.0514 eV⁻¹, U = 10.024 eV
Ni (atom 8 and its equivalents): n₀ = 9.1815, χ₀ = -0.1914 eV⁻¹, χ = -0.0582 eV⁻¹, U = 11.964 eV
Ni (atom 9 and its equivalents): n₀ = 8.7748, χ₀ = -0.0918 eV⁻¹, χ = -0.0460 eV⁻¹, U = 10.869 eV
Ni (atom 10 and its equivalents): n₀ = 8.7473, χ₀ = -0.0661 eV⁻¹, χ = -0.0345 eV⁻¹, U = 13.850 eV



Occupation-matrix control in r²SCAN+U, polymorph S5, Ni with 9 electrons: 5 of 5 starts converged (the shell has 5 high-spin fillings), and the lowest 5 are listed
start                                  above lowest (eV an ion)  gap (eV)  moments (μB)
↑ z2 xz yz x2-y2 xy, ↓ z2 xz yz x2-y2  0.0000                    0.00      Ni |m| 0.01 to 0.93
↑ z2 xz yz x2-y2 xy, ↓ xz yz x2-y2 xy  0.0133                    0.00      Si |m| 0.01 to 0.16 Ni |m| 0.79 to 0.90
↑ z2 xz yz x2-y2 xy, ↓ z2 xz x2-y2 xy  0.0224                    0.00      Ni |m| 0.75 to 0.92
↑ z2 xz yz x2-y2 xy, ↓ z2 yz x2-y2 xy  0.0229                    0.00      Ni |m| 0.78 to 0.92
↑ z2 xz yz x2-y2 xy, ↓ z2 xz yz xy     0.0318                    0.00      Ni |m| 0.87 to 0.95

Our DFT code, U-ramping in r²SCAN+U, polymorph S5 (some columns)
ramp step   1: up U = 0.0000 eV  F+E_penalty+E_count = -61358.18053804 eV  (n_scf = 34, accepted)
ramp step   2: up U = 0.2500 eV  F+E_penalty+E_count = -61357.46432879 eV  (n_scf = 14, accepted)
ramp step   3: up U = 0.5000 eV  F+E_penalty+E_count = -61356.75241251 eV  (n_scf = 14, accepted)
ramp step   4: up U = 1.0000 eV  F+E_penalty+E_count = -61355.34143369 eV  (n_scf = 14, accepted)
ramp step   5: up U = 1.5000 eV  F+E_penalty+E_count = -61353.94754804 eV  (n_scf = 14, accepted)
ramp step   6: up U = 2.2500 eV  F+E_penalty+E_count = -61351.88863831 eV  (n_scf = 21, accepted)
ramp step   7: up U = 3.0000 eV  F+E_penalty+E_count = -61349.86782632 eV  (n_scf = 16, accepted)
ramp step   8: up U = 3.7500 eV  F+E_penalty+E_count = -61347.88484790 eV  (n_scf = 20, accepted)
ramp step   9: up U = 4.5000 eV  F+E_penalty+E_count = -61345.93940455 eV  (n_scf = 15, accepted)
ramp step  10: up U = 5.2500 eV  F+E_penalty+E_count = -61344.03117048 eV  (n_scf = 23, accepted)
ramp step  11: up U = 6.0000 eV  F+E_penalty+E_count = -61342.15980082 eV  (n_scf = 21, accepted)
ramp step  12: up U = 6.7500 eV  F+E_penalty+E_count = -61340.32493843 eV  (n_scf = 21, accepted)
ramp step  13: up U = 7.5000 eV  F+E_penalty+E_count = -61338.52621813 eV  (n_scf = 14, accepted)
ramp step  14: up U = 8.2500 eV  F+E_penalty+E_count = -61336.76326872 eV  (n_scf = 20, accepted)
(the later steps, up to the full U, are left out; the next table has where the ramp ended)

The routes to the ground state at that U, polymorph S5. Each is named for its start, which the run is free to leave. The fillings tried have the nominal charge's count of electrons, or one within an electron of it. Where none of them beat the state that the search began with, an element's lowest filling is that state's
route                          E (eV)        gap (eV)  moments (μB)
lowest of all                  -61332.43421  0.0       Ni +0.84,+0.84,-0.01,+0.90,+0.93,+0.93
each element's lowest filling  -61332.43421  0.0       Ni +0.84,+0.84,-0.01,+0.90,+0.93,+0.93
Our code's search              -61331.9213   0.0       Ni +0.00,+0.00,+0.01,+0.01,+0.00,+0.00
U-ramping                      -61331.92084  0.0       Ni +0.00,+0.00,+0.00,+0.00,+0.00,+0.00

Unlike fillings after relaxation of the cell and atoms in r²SCAN+U+D4, polymorph S5. The spin orders are calculated on filling 2
state                      atoms  volume (Å³ an atom)  space group  E (eV)        gap (eV)  moments (μB)
filling 1 (stopped short)  16     17.324               P-1          -61337.55849  0.0       Ni +0.95,+0.95,+0.05,+0.96,+0.98,+0.98
filling 2                  16     17.689               P-1          -61338.35403  0.0       Si -0.02,-0.02,-0.11,-0.11,-0.00,-0.00 Ni +0.93,+0.93,+0.95,+0.95,+0.97,+0.97

The primitive cell to which the supercells and wavevectors below refer, and its spins, polymorph S5
a =   0.2938   3.9740  -0.0076  (Å; length 3.985)
b =  -0.3255  -0.0266   4.9156  (Å; length 4.926)
c =  14.4428  -0.9257  -0.3521  (Å; length 14.477)
element  fractional position   moment (μB)
Ni       0.9961 0.7894 0.1568  +0.93
Ni       0.0049 0.2101 0.8437  +0.93
Ni       0.0007 0.9997 0.0003  +0.95
Ni       0.0007 0.4997 0.0003  +0.94
Ni       0.4920 0.9655 0.7574  +0.97
Ni       0.5091 0.0339 0.2431  +0.97


The order that is called the lowest from here on, polymorph S5
uuuudddddduu in 101/010/002





No Monte Carlo for polymorph S5, as the fit doesn't determine the couplings: it misses an order that is left out by over two fifths of the rms energy
range of the orders' energies, a spin, over k_B (K): 505

The lowest order after its own relaxation in r²SCAN+U+D4, polymorph S5. A supercell has its own k-mesh, so this energy doesn't compare with the primitive cell's
state         atoms  volume (Å³ an atom)  space group  E (eV)         gap (eV)  moments (μB)
lowest order  32     17.737               P-1          -122676.83489  0.0       Ni |m| 0.96 to 0.99
